# Carrier masses: KRbTlV3Cl9, polymorph F3

The nominal charges in KRbTlV3Cl9 are K +1, Rb +1, Tl +1, V +2 and Cl -1.

Band edges (VASP, r²SCAN+U without spin–orbit coupling; interpolated by BoltzTraP2)
| State | Share that it stands for at 300 K | k-points | Valence top (eV) | Conduction bottom (eV) | Gap (eV) | Fit's miss at held-out points (meV) |
| --- | --- | --- | --- | --- | --- | --- |
| F3-1213 | 0.46 | 36 | 3.983 | 5.929 | 1.946 | 3.0 |
| F3-448 | 0.37 | 75 | 3.975 | 5.887 | 1.912 | 1.6 |
| F3-1 | 0.00 | 156 | 3.212 | 6.098 | 2.886 | 1.4 |

Shares
F3-1 has no share of its own, and was run because its static energy is the polymorph's lowest.

Spins
U − J is 1 eV on V d, as fixed by matching HSE06's moment in this compound. For F3-1213: The moments were started parallel, which needn't be the lowest order, and the cell ended with 36.0 μB. That state is kept at every temperature. That parts the two spins' edges by over 1.2 eV for holes and 19 meV for electrons. For F3-448: The moments were started parallel, which needn't be the lowest order, and the cell ended with 36.0 μB. That state is kept at every temperature. That parts the two spins' edges by over 1.2 eV for holes and 68 meV for electrons. For F3-1: The moments were started opposed, as in the lowest of the calculated orders, and the cell ended with 0.0 μB. That state is kept at every temperature. So these orderings differ in spin order too, which may cause some of the differences between their values. Once heat disorders the moments both spins would count alike, which can double a band's effective density of states and add up to (k/e) ln 2 to the size of its Seebeck coefficient.

Effective masses at 300 K and a net doping of 10¹⁷ per cm³, in mₑ (BoltzTraP2; the conductivity mass is the harmonic mean of three perpendicular axes; k and [u v w], a lattice direction within 8°, refer to the cell that was run, which may be oblique and unlike the conventional one, and directions in round brackets are Cartesian in its frame; ± is the largest change with a tenth of the k-points left out)
| State | Carriers | Edge at k | Valleys there, with spin | Band's width (eV) | Conductivity mass | Lightest | Heaviest | Density-of-states mass |
| --- | --- | --- | --- | --- | --- | --- | --- | --- |
| F3-1213 | holes | (0, 0, 0) | 1 | 0.24 | 2.6 ± 0.4 | 0.87 along [0 1 0] | over 30 along [1 0 0] | 5.9 |
| F3-1213 | electrons | (0, 0, 0.5) | 1 | 0.27 | 2.17 ± 0.07 | 0.76 along [0 1 0] | over 30 along (−0.23, 0.01, 0.97) | 3.3 |
| F3-448 | holes | (0, 0, 0) | 2 | 0.24 | 2.68 ± 0.08 | 0.92 along [0 1 0] | over 30 along [1 0 0] | 5.2 |
| F3-448 | electrons | (0.5, 0, 0.5) | 1 | 0.37 | 1.64 ± 0.05 | 0.64 along [0 1 0] | 12 along [1 1 2] | 1.5 |
| F3-1 | holes | (0.5, 0, 0) | 2 | 0.06 | 20.1 ± 0.7 | 8.4 along [1 0 0] | over 30 along [0 −1 1] | 15 |
| F3-1 | electrons | (0.5, 0.5, 0.5) | 2 | 0.14 | 3.61 ± 0.09 | 1.5 along [1 0 0] | over 30 along [0 1 1] | 7.0 |

The undoped crystal, with the gap for atoms at rest as these bands have it
| State | T (K) | Gap (eV) | N_c (per cm³) | N_v (per cm³) | Carriers of each kind (per cm³) |
| --- | --- | --- | --- | --- | --- |
| F3-1213 | 300 | 1.95 | 1.5×10²⁰ | 3.6×10²⁰ | 10000 |
| F3-1213 | 600 | 1.95 | 4.1×10²⁰ | 5.9×10²⁰ | 3.3×10¹² |
| F3-1213 | 900 | 1.95 | 7.3×10²⁰ | 7.7×10²⁰ | 2.7×10¹⁵ |
| F3-448 | 300 | 1.91 | 4.8×10¹⁹ | 3.0×10²⁰ | 10000 |
| F3-448 | 600 | 1.91 | 1.8×10²⁰ | 5.4×10²⁰ | 3.0×10¹² |
| F3-448 | 900 | 1.91 | 4.0×10²⁰ | 7.5×10²⁰ | 2.4×10¹⁵ |
| F3-1 | 300 | 2.89 | 4.6×10²⁰ | 1.5×10²¹ | 4.8×10⁻⁴ |
| F3-1 | 600 | 2.89 | 1.1×10²¹ | 4.3×10²¹ | 1.7×10⁹ |
| F3-1 | 900 | 2.89 | 1.7×10²¹ | 6.9×10²¹ | 2.9×10¹³ |

Means over the polymorph's orderings, by the shares that they stand for at 300 K
| Quantity | Mean | Least | Most | Share covered |
| --- | --- | --- | --- | --- |
| Holes' conductivity mass (mₑ) | 2.68 ± 0.22 | 2.60 | 20.1 | 0.83 |
| Electrons' conductivity mass (mₑ) | 1.94 ± 0.06 | 1.64 | 3.61 | 0.83 |
Least and Most include F3-1, which has under 0.5% of the weight and alone has opposed spins.

No mobility from the Boltzmann equation
For holes and electrons in F3-1213, F3-448 and F3-1: Moments that heat has disordered would scatter the carriers and change their bands, which this calculation leaves out.

Wall time and hardware
VASP, r²SCAN+U, the density and the bands at 156 k-points, with their fit; 30 atoms; 10740 s on 60 CPUs (Intel Xeon)
BoltzTraP2, four fits of the bands with their transport sums; 30 atoms; 36 s on 4 CPUs (Intel Xeon)
BoltzTraP2, one fit with the sums for the Hall factor; 30 atoms; 22 s on 16 CPUs (Intel Xeon)
